# A search for the first reaction for S1: Rb3Cu2SeBr3

Its self-consistent runs, the preliminary ones and those for corrections included. Energies and band edges depend on the cutoff and k-points, and different programs and functionals share no zero
| Program | Functional | Cutoff (eV) | Cell | Å³/atom | k-points | Energy (eV) | Pressure (GPa) | Largest force (eV/Å) |
| --- | --- | --- | --- | --- | --- | --- | --- | --- |
| VASP | r2scan+rvv10 (spin) | 500 | Rb1Br1 | 35.125 | 10 | −32.89700 |  | 0.0000 |
| VASP | r2scan+rvv10 | 600 | Rb1Br1 | 33.980 | 8 | −32.90203 | 0.019 | 0.0000 |
| VASP | r2scan+rvv10 | 600 | Rb1Br1 | 33.980 | 20 | −32.90230 | 0.028 | 0.0000 |
| VASP | r2scan+rvv10 (spin) | 500 | Cu6Se4 | 17.336 | 8 | −121.78538 |  | 0.0428 |
| VASP | r2scan+rvv10 (spin) | 600 | Cu6Se4 | 17.065 | 12 | −121.77541 | 0.052 | 0.0056 |
| VASP | r2scan+rvv10 | 500 | Cu6Se4 | 17.065 | 26 | −121.79115 |  | 0.0293 |
| VASP | r2scan+rvv10 (spin) | 500 | Cu6Se4 | 17.065 | 26 | −121.79847 |  | 0.0217 |
| VASP | r2scan+rvv10 (spin) | 600 | Cu6Se4 | 17.065 | 42 | −121.77270 | −0.038 | 0.0101 |
| VASP | r2scan+rvv10 (spin) | 500 | Rb1Br1 | 41.707 | 8 | −32.89345 |  | 0.0000 |
| VASP | r2scan+rvv10 | 600 | Rb1Br1 | 40.230 | 8 | −32.89887 | 0.018 | 0.0000 |
| VASP | r2scan+rvv10 | 600 | Rb1Br1 | 40.230 | 16 | −32.89905 | 0.025 | 0.0000 |
| VASP | r2scan+rvv10 (spin) | 500 | Cu3Pt1 | 12.491 | 10 | −83.32617 |  | 0.0000 |
| VASP | r2scan+rvv10 | 600 | Cu3Pt1 | 12.293 | 14 | −83.39845 | −0.132 | 0.0000 |
| VASP | r2scan+rvv10 (spin) | 500 | Cu3Pt1 | 12.293 | 28 | −83.33548 |  | 0.0000 |
| VASP | r2scan+rvv10 | 500 | Cu3Pt1 | 12.293 | 28 | −83.33549 |  | 0.0000 |
| VASP | r2scan+rvv10 | 600 | Cu3Pt1 | 12.293 | 110 | −83.32452 | 0.769 | 0.0000 |
| VASP | r2scan+rvv10 (spin) | 500 | Pt1Se2 | 22.392 | 17 | −80.69981 |  | 0.0321 |
| VASP | r2scan+rvv10 | 600 | Pt1Se2 | 21.249 | 17 | −80.72597 | −0.067 | 0.0089 |
| VASP | r2scan+rvv10 | 600 | Pt1Se2 | 21.249 | 50 | −80.71910 | 0.050 | 0.0303 |
| VASP | r2scan+rvv10 (spin) | 500 | Pt1Se2 | 21.249 | 56 | −80.71168 |  | 0.0291 |
| VASP | r2scan+rvv10 | 500 | Pt1Se2 | 21.249 | 56 | −80.71168 |  | 0.0294 |
| VASP | r2scan+rvv10 | 600 | Pt1Se2 | 21.249 | 208 | −80.71868 | 0.052 | 0.0250 |
